# Carrier masses: AgB3PbF12, polymorph S14

The nominal charges in AgB3PbF12 are Ag +1, B +3, Pb +2 and F -1.

Band edges (VASP, r²SCAN without spin–orbit coupling; interpolated by BoltzTraP2)
| State | Share that it stands for at 300 K | k-points | Valence top (eV) | Conduction bottom (eV) | Gap (eV) | Fit's miss at held-out points (meV) |
| --- | --- | --- | --- | --- | --- | --- |
| S14 | 1.00 | 132 | 0.337 | 5.075 | 4.738 | 0.5 |

Effective masses at 300 K and a net doping of 10¹⁷ per cm³, in mₑ (BoltzTraP2; the conductivity mass is the harmonic mean of three perpendicular axes; k and [u v w], a lattice direction within 8°, refer to the cell that was run, which may be oblique and unlike the conventional one, and directions in round brackets are Cartesian in its frame; ± is the largest change with a tenth of the k-points left out)
| State | Carriers | Edge's character in the run that relaxed the cell | Edge at k | Valleys there, with spin | Band's width (eV) | Conductivity mass | Lightest | Heaviest | Density-of-states mass |
| --- | --- | --- | --- | --- | --- | --- | --- | --- | --- |
| S14 | holes | Ag d 85%, F p 14% | (0, 0.5, 0) | 2 | 0.08 | 27.2 ± 0.3 | 18 along [0 0 1] | over 30 along (0.98, 0.17, 0.00) | 14 |
| S14 | electrons | Pb p 39%, Ag s 22%, F p 22%, F s 12% | (0, 0.5, 0) | 2 | 0.44 | 2.93 ± 0.07 | 2.1 along [2 1 0] | 4.9 along [−1 2 0] | 3.8 |

The undoped crystal, with the gap for atoms at rest widened by 4.64 eV, as the dielectric-dependent hybrid of r²SCAN widens it
| State | T (K) | Gap (eV) | N_c (per cm³) | N_v (per cm³) | Carriers of each kind (per cm³) |
| --- | --- | --- | --- | --- | --- |
| S14 | 300 | 9.38 | 1.8×10²⁰ | 1.4×10²¹ | 8.0×10⁻⁵⁹ |
| S14 | 600 | 9.38 | 5.5×10²⁰ | 3.3×10²¹ | 5.3×10⁻¹⁹ |
| S14 | 900 | 9.38 | 9.8×10²⁰ | 4.7×10²¹ | 1.2×10⁻⁵ |

The doped crystal at 300 K with one time between collisions (none for a conductivity mass over 3, and no Hall factor across an axis with such a mass)
| State | Carriers | Hall factor at 10¹⁷, for a field along the lightest, middle and heaviest axes |
| --- | --- | --- |
| S14 | electrons | none, none, 0.94 |

No mobility from the Boltzmann equation
For holes: The holes' conductivity mass is over 3 electron masses, so they would go only about an atomic spacing between collisions, and band transport doesn't describe them.
For electrons: It would need the static permittivity and the elastic constants of this cell from DFT.

Wall time and hardware
VASP, r²SCAN, the density and the bands at 132 k-points, with their fit; 34 atoms; 842 s on 60 CPUs (AMD EPYC)
BoltzTraP2, four fits of the bands with their transport sums; 34 atoms; 19 s on 4 CPUs (Intel Xeon @ 2.80GHz)
BoltzTraP2, one fit with the sums for the Hall factor; 34 atoms; 18 s on 16 CPUs (Intel Xeon @ 2.80GHz)
